# Valence photoemission: SrNb5Pt3, polymorph F1 (part 1 of 2)

SrNb5Pt3 is treated as an alloy, with no charges.

An X-ray ejects a valence electron from close to a nucleus, where its orbital is much as in the free atom. So the spectrum is the density of filled states, with each element's s, p, d and f parts weighted by that atomic shell's cross-section: I(E) = Σ (σ/s) × D(E), with s the share that is explained below. The weights fall at different rates as the photons harden, so two photon energies tell the orbitals apart.

The states are from r²SCAN, at a cutoff of 500 eV, on the structure that r²SCAN+rVV10 relaxed, and are repeated in LAK, a meta-GGA of another design, for an error bar. Their energies are Kohn–Sham levels, which put localised bands at too small a binding energy. Spin–orbit splitting, satellites, lifetimes and the angle of emission are left out. Spectra are broadened to 0.6 eV at half height.

A cross-section is for a whole electron, while D(E) counts only the part of each state that lies inside the atoms' spheres. So each cross-section is divided by the share of the free atom's orbital that lies inside the same sphere. That is rough where the share is small, as for a cation's empty outer shells.

Nothing bound by more than 34 eV is shown.

Ordering of polymorph F1: F1-1, P1, 36 atoms, standing for orderings with 100% of the polymorph's weight at 300 K. Taken as metals: SrNb5Pt3, Nb3Pt, NbPt, Sr3Pt2.

For reference, Nb3Pt, NbPt and Sr3Pt2 are relaxed in the same way and put through the same calculation. They made up the lowest mixture of competing phases at 0 K in the learned potential of the structure search. DFT may favour another mixture, so a sample that split could hold other phases, with other spectra.

The cross-sections are calculated for free atoms in their ground configurations, in the Hartree–Fock–Slater model, without relativity. For each electron of a shell l they are σ = (4π²αω/3)[l R(l − 1)² + (l + 1) R(l + 1)²]/(2l + 1), with R the radial dipole integral to the continuum. Each orbital is given the cross-section of the element's outermost shell of that kind. Where the filled s or p shell beneath is in the valence too, states within 6 eV of that deep band's peak are given the deep shell's cross-section instead. A d or f part with no such shell in the valence is mostly the neighbours' tails, and gets no weight.

| Shell | Level in the free atom (eV) | Barns per electron at 1.5 keV | Barns per electron at 6 keV | Radius set for the sphere (Å) | Share inside it |
| --- | --- | --- | --- | --- | --- |
| Sr 5p | -2.9 | 72.1 | 2.2 | 1.45 | 0.0359 |
| Sr 4p | -27.7 | 1700 | 52.2 | 1.45 | 0.968 |
| Sr 4d | -4.0 | 280 | 2.1 | 1.45 | 0.616 |
| Nb 5s | -5.5 | 205 | 13.2 | 1.45 | 0.221 |
| Nb 5p | -3.0 | 75.9 | 2.58 | 1.45 | 0.0541 |
| Nb 4p | -38.5 | 2550 | 87.4 | 1.45 | 0.991 |
| Nb 4d | -6.1 | 677 | 5.91 | 1.45 | 0.828 |
| Pt 6s | -6.4 | 265 | 20.5 | 1.36 | 0.286 |
| Pt 6p | -3.3 | 84.2 | 5.91 | 1.36 | 0.0683 |
| Pt 5d | -11.4 | 2360 | 83.9 | 1.36 | 0.923 |
| Sr 5s | -5.0 | 171 | 10.7 | 1.45 | 0.14 |

## SrNb5Pt3, polymorph F1, ordering F1-1

In r²SCAN, on a 6×6×3 mesh, the Fermi level is at 9.8428 eV. The settings and the last cycles are below, and then, as a sample of VASP's projections, those of the highest filled band at the first k-point. The atoms are 4 Sr, 20 Nb, 12 Pt, in that order.

```
ENCUT = 500
ISMEAR = 0
SIGMA = 0.1
METAGGA = R2SCAN
LORBIT = 1
RWIGS = 1.45 1.45 1.36

       N       E                     dE             d eps       ncg     rms          rms(c)
DAV:  30    -0.123483993101E+04    0.60095E-04   -0.25491E-04 34784   0.305E-02    0.175E-01
DAV:  31    -0.123483993121E+04   -0.19748E-06   -0.16844E-04 30236   0.337E-02
   1 F= -.12348399E+04 E0= -.12347789E+04  d E =-.122107E+00

band   257 # energy    9.81817011 # occ.  1.27203959
ion      s     py     pz     px    dxy    dyz    dz2    dxz  x2-y2  fy3x2   fxyz   fyz2    fz3   fxz2   fzx2    fx3    tot
    1  0.000  0.000  0.000  0.000  0.000  0.000  0.000  0.000  0.000  0.000  0.000  0.000  0.000  0.000  0.000  0.000  0.001
    2  0.000  0.000  0.000  0.000  0.000  0.005  0.001  0.000  0.000  0.000  0.000  0.000  0.000  0.000  0.000  0.000  0.007
    3  0.000  0.000  0.000  0.000  0.000  0.001  0.000  0.001  0.000  0.000  0.000  0.000  0.000  0.000  0.000  0.000  0.003
    4  0.000  0.000  0.000  0.000  0.001  0.002  0.000  0.001  0.000  0.000  0.000  0.000  0.000  0.000  0.000  0.000  0.005
    5  0.000  0.002  0.000  0.000  0.000  0.005  0.000  0.003  0.000  0.001  0.000  0.000  0.000  0.000  0.000  0.000  0.013
    6  0.001  0.003  0.001  0.000  0.001  0.015  0.027  0.000  0.007  0.000  0.000  0.000  0.000  0.000  0.000  0.000  0.055
    7  0.000  0.000  0.000  0.001  0.002  0.001  0.001  0.000  0.000  0.000  0.000  0.000  0.000  0.000  0.000  0.000  0.006
    8  0.001  0.000  0.000  0.000  0.002  0.003  0.004  0.000  0.000  0.000  0.000  0.000  0.000  0.000  0.000  0.000  0.012
    9  0.000  0.005  0.000  0.000  0.006  0.020  0.000  0.002  0.001  0.000  0.000  0.000  0.000  0.000  0.000  0.000  0.033
   10  0.000  0.001  0.000  0.000  0.000  0.000  0.001  0.003  0.000  0.001  0.000  0.000  0.000  0.000  0.000  0.000  0.006
   11  0.002  0.001  0.002  0.001  0.000  0.018  0.036  0.000  0.004  0.000  0.000  0.000  0.000  0.000  0.000  0.000  0.063
   12  0.000  0.002  0.000  0.001  0.008  0.003  0.001  0.000  0.000  0.000  0.000  0.000  0.000  0.000  0.000  0.000  0.015
   13  0.000  0.002  0.000  0.000  0.008  0.046  0.000  0.002  0.001  0.000  0.000  0.000  0.000  0.000  0.000  0.000  0.058
   14  0.002  0.000  0.006  0.000  0.000  0.002  0.000  0.000  0.000  0.000  0.000  0.000  0.000  0.000  0.000  0.000  0.011
   15  0.000  0.000  0.000  0.000  0.002  0.033  0.000  0.002  0.000  0.000  0.000  0.000  0.000  0.000  0.000  0.000  0.038
   16  0.001  0.000  0.001  0.000  0.001  0.038  0.043  0.000  0.006  0.000  0.000  0.000  0.000  0.000  0.000  0.000  0.091
   17  0.000  0.000  0.000  0.000  0.000  0.001  0.003  0.001  0.000  0.000  0.000  0.000  0.000  0.000  0.000  0.000  0.006
   18  0.001  0.002  0.000  0.000  0.002  0.001  0.001  0.000  0.000  0.000  0.000  0.000  0.000  0.000  0.000  0.000  0.009
   19  0.000  0.002  0.000  0.000  0.004  0.001  0.000  0.001  0.001  0.000  0.000  0.000  0.000  0.000  0.000  0.000  0.012
   20  0.000  0.000  0.000  0.000  0.000  0.028  0.000  0.002  0.000  0.000  0.000  0.000  0.000  0.000  0.000  0.000  0.032
   21  0.001  0.002  0.001  0.000  0.000  0.018  0.023  0.000  0.008  0.000  0.000  0.000  0.000  0.000  0.000  0.000  0.054
   22  0.000  0.001  0.000  0.000  0.002  0.002  0.002  0.000  0.000  0.000  0.000  0.000  0.000  0.000  0.000  0.000  0.009
   23  0.000  0.001  0.000  0.000  0.000  0.005  0.001  0.001  0.001  0.000  0.000  0.000  0.000  0.000  0.000  0.000  0.010
   24  0.001  0.001  0.004  0.000  0.001  0.001  0.000  0.000  0.001  0.000  0.000  0.000  0.000  0.000  0.000  0.000  0.010
   25  0.000  0.002  0.000  0.001  0.000  0.012  0.000  0.000  0.000  0.000  0.000  0.000  0.000  0.000  0.000  0.000  0.016
   26  0.000  0.002  0.000  0.001  0.000  0.002  0.000  0.000  0.000  0.000  0.000  0.000  0.000  0.000  0.000  0.000  0.004
   27  0.001  0.000  0.003  0.000  0.000  0.004  0.001  0.000  0.008  0.000  0.000  0.000  0.000  0.000  0.000  0.000  0.017
   28  0.000  0.000  0.000  0.002  0.000  0.022  0.000  0.001  0.000  0.000  0.000  0.000  0.000  0.000  0.000  0.000  0.025
   29  0.000  0.000  0.000  0.001  0.000  0.002  0.002  0.000  0.000  0.000  0.000  0.000  0.000  0.000  0.000  0.000  0.005
   30  0.001  0.000  0.002  0.001  0.001  0.000  0.025  0.000  0.000  0.000  0.000  0.000  0.000  0.000  0.000  0.000  0.030
   31  0.000  0.007  0.000  0.002  0.000  0.010  0.000  0.000  0.000  0.001  0.000  0.001  0.000  0.000  0.000  0.000  0.021
   32  0.000  0.002  0.001  0.001  0.000  0.000  0.000  0.000  0.000  0.000  0.000  0.000  0.000  0.000  0.000  0.000  0.004
   33  0.002  0.000  0.005  0.000  0.000  0.001  0.003  0.000  0.010  0.000  0.000  0.000  0.000  0.000  0.000  0.000  0.021
   34  0.000  0.003  0.000  0.002  0.000  0.003  0.001  0.000  0.000  0.001  0.000  0.001  0.000  0.000  0.000  0.000  0.012
   35  0.000  0.001  0.000  0.001  0.000  0.005  0.001  0.000  0.000  0.000  0.000  0.000  0.000  0.000  0.000  0.000  0.008
   36  0.001  0.001  0.000  0.001  0.000  0.002  0.009  0.000  0.000  0.000  0.000  0.000  0.000  0.000  0.000  0.000  0.015
tot    0.016  0.043  0.028  0.017  0.044  0.314  0.187  0.022  0.050  0.005  0.001  0.004  0.002  0.000  0.001  0.000  0.737
```

In LAK, on a 6×6×3 mesh, the Fermi level is at 10.1171 eV. The settings and the last cycles are below, and then, as a sample of VASP's projections, those of the highest filled band at the first k-point. The atoms are 4 Sr, 20 Nb, 12 Pt, in that order.

```
ENCUT = 500
ISMEAR = 0
SIGMA = 0.1
METAGGA = LAK
LORBIT = 1
RWIGS = 1.45 1.45 1.36

       N       E                     dE             d eps       ncg     rms          rms(c)
DAV:  36     0.970444159851E+03    0.10038E-03   -0.56818E-04 43960   0.597E-02    0.386E-01
DAV:  37     0.970444179009E+03    0.19158E-04   -0.10781E-04 26280   0.328E-02
   1 F= 0.97044418E+03 E0= 0.97050374E+03  d E =-.119116E+00

band   257 # energy   10.08818302 # occ.  1.31741246
ion      s     py     pz     px    dxy    dyz    dz2    dxz  x2-y2  fy3x2   fxyz   fyz2    fz3   fxz2   fzx2    fx3    tot
    1  0.000  0.000  0.000  0.000  0.000  0.000  0.000  0.000  0.000  0.000  0.000  0.000  0.000  0.000  0.000  0.000  0.001
    2  0.000  0.000  0.000  0.000  0.000  0.005  0.001  0.000  0.000  0.000  0.000  0.000  0.000  0.000  0.000  0.000  0.006
    3  0.000  0.000  0.000  0.000  0.000  0.000  0.000  0.001  0.000  0.000  0.000  0.000  0.000  0.000  0.000  0.000  0.003
    4  0.000  0.000  0.000  0.000  0.000  0.001  0.000  0.001  0.000  0.000  0.000  0.000  0.000  0.000  0.000  0.000  0.004
    5  0.000  0.002  0.000  0.000  0.000  0.005  0.000  0.001  0.000  0.001  0.000  0.000  0.000  0.000  0.000  0.000  0.011
    6  0.001  0.002  0.001  0.000  0.000  0.023  0.028  0.000  0.005  0.000  0.000  0.000  0.000  0.000  0.000  0.000  0.063
    7  0.000  0.000  0.000  0.000  0.004  0.003  0.000  0.000  0.001  0.000  0.000  0.000  0.000  0.000  0.000  0.000  0.008
    8  0.001  0.000  0.000  0.000  0.002  0.004  0.004  0.000  0.000  0.000  0.000  0.000  0.000  0.000  0.000  0.000  0.012
    9  0.000  0.005  0.000  0.000  0.005  0.023  0.000  0.000  0.000  0.000  0.000  0.000  0.000  0.000  0.000  0.000  0.034
   10  0.000  0.001  0.000  0.000  0.000  0.000  0.001  0.001  0.000  0.001  0.000  0.000  0.000  0.000  0.000  0.000  0.004
   11  0.001  0.000  0.002  0.000  0.000  0.025  0.028  0.000  0.004  0.000  0.000  0.000  0.000  0.000  0.000  0.000  0.061
   12  0.000  0.002  0.000  0.000  0.009  0.005  0.001  0.000  0.001  0.000  0.000  0.000  0.000  0.000  0.000  0.000  0.018
   13  0.000  0.002  0.000  0.000  0.007  0.045  0.000  0.000  0.000  0.000  0.000  0.000  0.000  0.000  0.000  0.000  0.055
   14  0.001  0.000  0.005  0.000  0.000  0.002  0.001  0.000  0.000  0.000  0.000  0.000  0.000  0.000  0.000  0.000  0.010
   15  0.000  0.000  0.000  0.000  0.001  0.043  0.000  0.001  0.000  0.000  0.000  0.000  0.000  0.000  0.000  0.000  0.047
   16  0.001  0.000  0.002  0.000  0.001  0.040  0.035  0.000  0.006  0.000  0.000  0.000  0.000  0.000  0.000  0.000  0.085
   17  0.000  0.000  0.000  0.000  0.000  0.001  0.002  0.000  0.001  0.000  0.000  0.000  0.000  0.000  0.000  0.000  0.005
   18  0.000  0.002  0.000  0.000  0.001  0.004  0.001  0.000  0.000  0.000  0.000  0.000  0.000  0.000  0.000  0.000  0.011
   19  0.000  0.002  0.000  0.000  0.004  0.001  0.000  0.002  0.001  0.000  0.000  0.000  0.000  0.000  0.000  0.000  0.011
   20  0.000  0.001  0.000  0.000  0.000  0.038  0.000  0.001  0.000  0.000  0.000  0.000  0.000  0.000  0.000  0.000  0.041
   21  0.001  0.002  0.002  0.000  0.000  0.025  0.022  0.000  0.006  0.000  0.000  0.000  0.000  0.000  0.000  0.000  0.059
   22  0.000  0.001  0.000  0.000  0.003  0.003  0.001  0.000  0.001  0.000  0.000  0.000  0.000  0.000  0.000  0.000  0.010
   23  0.000  0.001  0.000  0.000  0.000  0.004  0.001  0.002  0.001  0.000  0.000  0.000  0.000  0.000  0.000  0.000  0.009
   24  0.001  0.001  0.004  0.000  0.001  0.002  0.000  0.000  0.001  0.000  0.000  0.000  0.000  0.000  0.000  0.000  0.012
   25  0.000  0.002  0.000  0.001  0.000  0.012  0.000  0.000  0.000  0.000  0.000  0.000  0.000  0.000  0.000  0.000  0.016
   26  0.000  0.001  0.000  0.001  0.000  0.001  0.000  0.000  0.000  0.000  0.000  0.000  0.000  0.000  0.000  0.000  0.003
   27  0.001  0.000  0.004  0.000  0.000  0.002  0.000  0.000  0.007  0.000  0.000  0.000  0.000  0.000  0.000  0.000  0.015
   28  0.000  0.000  0.000  0.001  0.000  0.022  0.000  0.000  0.000  0.000  0.000  0.000  0.000  0.000  0.000  0.000  0.024
   29  0.000  0.000  0.000  0.001  0.000  0.004  0.001  0.000  0.001  0.000  0.000  0.000  0.000  0.000  0.000  0.000  0.007
   30  0.002  0.000  0.001  0.000  0.000  0.000  0.023  0.000  0.002  0.000  0.000  0.000  0.000  0.000  0.000  0.000  0.029
   31  0.000  0.007  0.000  0.001  0.000  0.008  0.000  0.000  0.000  0.001  0.000  0.001  0.000  0.000  0.000  0.000  0.019
   32  0.000  0.001  0.001  0.001  0.000  0.001  0.000  0.000  0.000  0.000  0.000  0.000  0.000  0.000  0.000  0.000  0.003
   33  0.002  0.000  0.004  0.000  0.000  0.000  0.001  0.000  0.013  0.000  0.000  0.000  0.000  0.000  0.000  0.000  0.021
   34  0.000  0.004  0.000  0.001  0.000  0.003  0.000  0.000  0.000  0.001  0.000  0.001  0.000  0.000  0.000  0.000  0.011
   35  0.000  0.001  0.000  0.001  0.000  0.005  0.001  0.000  0.000  0.000  0.000  0.000  0.000  0.000  0.000  0.000  0.009
   36  0.001  0.000  0.001  0.000  0.000  0.001  0.011  0.000  0.001  0.000  0.000  0.000  0.000  0.000  0.000  0.000  0.015
tot    0.015  0.041  0.028  0.011  0.042  0.365  0.167  0.013  0.053  0.006  0.001  0.004  0.002  0.000  0.001  0.000  0.750
```

The filled states of r²SCAN, per eV and atom, summed from VASP's projections with a Gaussian of standard deviation 0.15 eV, and the two spectra in barns per eV and atom, are below. Rows with next to no filled states are left out.

| Binding energy (eV) | Sr p | Sr d | Nb s | Nb p | Nb d | Nb f | Pt s | Pt p | Pt d | At 1.5 keV | At 6 keV |
| --- | --- | --- | --- | --- | --- | --- | --- | --- | --- | --- | --- |
| -0.4 | 0.000 | 0.000 | 0.000 | 0.000 | 0.002 | 0.000 | 0.000 | 0.000 | 0.001 | 39.7 | 1.09 |
| -0.2 | 0.000 | 0.001 | 0.001 | 0.003 | 0.033 | 0.001 | 0.001 | 0.003 | 0.012 | 137 | 3.78 |
| 0.0 | 0.001 | 0.006 | 0.003 | 0.015 | 0.143 | 0.003 | 0.004 | 0.014 | 0.053 | 309 | 8.56 |
| 0.2 | 0.002 | 0.012 | 0.006 | 0.028 | 0.257 | 0.005 | 0.007 | 0.026 | 0.093 | 499 | 13.8 |
| 0.4 | 0.003 | 0.014 | 0.009 | 0.037 | 0.322 | 0.006 | 0.009 | 0.032 | 0.111 | 648 | 17.9 |
| 0.6 | 0.004 | 0.013 | 0.011 | 0.040 | 0.368 | 0.006 | 0.011 | 0.035 | 0.129 | 751 | 20.8 |
| 0.8 | 0.005 | 0.011 | 0.013 | 0.041 | 0.391 | 0.006 | 0.014 | 0.035 | 0.144 | 826 | 22.7 |
| 1.0 | 0.005 | 0.010 | 0.014 | 0.041 | 0.439 | 0.007 | 0.014 | 0.034 | 0.153 | 882 | 24 |
| 1.2 | 0.004 | 0.008 | 0.015 | 0.042 | 0.480 | 0.007 | 0.013 | 0.030 | 0.161 | 910 | 24.5 |
| 1.4 | 0.003 | 0.006 | 0.015 | 0.040 | 0.453 | 0.006 | 0.013 | 0.024 | 0.165 | 899 | 24.2 |
| 1.6 | 0.002 | 0.004 | 0.014 | 0.036 | 0.394 | 0.005 | 0.010 | 0.022 | 0.166 | 861 | 23.5 |
| 1.8 | 0.002 | 0.003 | 0.012 | 0.031 | 0.359 | 0.005 | 0.008 | 0.020 | 0.166 | 823 | 22.9 |
| 2.0 | 0.002 | 0.003 | 0.012 | 0.028 | 0.322 | 0.004 | 0.009 | 0.019 | 0.173 | 799 | 22.9 |
| 2.2 | 0.001 | 0.003 | 0.015 | 0.028 | 0.276 | 0.004 | 0.009 | 0.019 | 0.178 | 793 | 23.5 |
| 2.4 | 0.001 | 0.003 | 0.020 | 0.029 | 0.266 | 0.003 | 0.009 | 0.021 | 0.197 | 804 | 24.6 |
| 2.6 | 0.001 | 0.003 | 0.022 | 0.024 | 0.226 | 0.003 | 0.009 | 0.019 | 0.202 | 843 | 26.7 |
| 2.8 | 0.001 | 0.002 | 0.024 | 0.021 | 0.195 | 0.003 | 0.009 | 0.016 | 0.232 | 997 | 32.8 |
| 3.0 | 0.002 | 0.003 | 0.023 | 0.020 | 0.171 | 0.004 | 0.010 | 0.015 | 0.403 | 1350 | 45.9 |
| 3.2 | 0.002 | 0.004 | 0.019 | 0.019 | 0.151 | 0.005 | 0.013 | 0.015 | 0.668 | 1810 | 62.5 |
| 3.4 | 0.003 | 0.005 | 0.016 | 0.021 | 0.149 | 0.006 | 0.016 | 0.014 | 0.828 | 2160 | 74.9 |
| 3.6 | 0.002 | 0.005 | 0.016 | 0.022 | 0.155 | 0.006 | 0.015 | 0.011 | 0.830 | 2310 | 80.4 |
| 3.8 | 0.002 | 0.004 | 0.019 | 0.025 | 0.163 | 0.006 | 0.015 | 0.011 | 0.809 | 2440 | 84.7 |
| 4.0 | 0.002 | 0.004 | 0.026 | 0.034 | 0.199 | 0.006 | 0.019 | 0.013 | 0.951 | 2630 | 91.3 |
| 4.2 | 0.003 | 0.004 | 0.031 | 0.037 | 0.224 | 0.005 | 0.021 | 0.014 | 1.030 | 2720 | 94.4 |
| 4.4 | 0.003 | 0.003 | 0.035 | 0.033 | 0.214 | 0.004 | 0.022 | 0.013 | 0.918 | 2560 | 89 |
| 4.6 | 0.002 | 0.003 | 0.039 | 0.029 | 0.185 | 0.004 | 0.025 | 0.010 | 0.758 | 2260 | 78.7 |
| 4.8 | 0.002 | 0.003 | 0.042 | 0.025 | 0.170 | 0.003 | 0.031 | 0.009 | 0.645 | 1990 | 69.8 |
| 5.0 | 0.001 | 0.002 | 0.047 | 0.023 | 0.173 | 0.003 | 0.037 | 0.009 | 0.607 | 1810 | 63.8 |
| 5.2 | 0.001 | 0.002 | 0.051 | 0.021 | 0.175 | 0.002 | 0.048 | 0.010 | 0.563 | 1610 | 57.3 |
| 5.4 | 0.001 | 0.002 | 0.045 | 0.018 | 0.146 | 0.002 | 0.057 | 0.008 | 0.433 | 1300 | 47 |
| 5.6 | 0.001 | 0.002 | 0.034 | 0.014 | 0.098 | 0.001 | 0.066 | 0.006 | 0.259 | 926 | 34.4 |
| 5.8 | 0.001 | 0.002 | 0.028 | 0.013 | 0.067 | 0.000 | 0.077 | 0.005 | 0.141 | 594 | 23.2 |
| 6.0 | 0.001 | 0.001 | 0.023 | 0.011 | 0.040 | 0.000 | 0.067 | 0.004 | 0.066 | 358 | 15 |
| 6.2 | 0.001 | 0.000 | 0.020 | 0.009 | 0.019 | 0.000 | 0.051 | 0.003 | 0.029 | 209 | 9.58 |
| 6.4 | 0.001 | 0.000 | 0.018 | 0.006 | 0.009 | 0.000 | 0.038 | 0.002 | 0.012 | 127 | 6.42 |
| 6.6 | 0.001 | 0.000 | 0.016 | 0.005 | 0.006 | 0.000 | 0.033 | 0.002 | 0.007 | 87.9 | 4.84 |
| 6.8 | 0.000 | 0.000 | 0.017 | 0.005 | 0.004 | 0.000 | 0.030 | 0.002 | 0.005 | 69.7 | 4.05 |
| 7.0 | 0.000 | 0.000 | 0.017 | 0.004 | 0.003 | 0.000 | 0.027 | 0.001 | 0.003 | 57.3 | 3.46 |
| 7.2 | 0.000 | 0.000 | 0.014 | 0.002 | 0.002 | 0.000 | 0.020 | 0.001 | 0.002 | 46.1 | 2.87 |
| 7.4 | 0.000 | 0.000 | 0.014 | 0.002 | 0.001 | 0.000 | 0.019 | 0.001 | 0.001 | 35.9 | 2.29 |
| 7.6 | 0.000 | 0.000 | 0.009 | 0.001 | 0.001 | 0.000 | 0.012 | 0.000 | 0.001 | 26.1 | 1.7 |
| 7.8 | 0.000 | 0.000 | 0.007 | 0.000 | 0.001 | 0.000 | 0.009 | 0.000 | 0.000 | 17.5 | 1.15 |
| 8.0 | 0.000 | 0.000 | 0.005 | 0.000 | 0.000 | 0.000 | 0.005 | 0.000 | 0.000 | 10.3 | 0.685 |
| 17.2 | 0.011 | 0.000 | 0.000 | 0.000 | 0.000 | 0.000 | 0.000 | 0.000 | 0.000 | 108 | 3.32 |
| 17.4 | 0.117 | 0.000 | 0.000 | 0.000 | 0.000 | 0.000 | 0.000 | 0.000 | 0.000 | 347 | 10.6 |
| 17.6 | 0.424 | 0.000 | 0.000 | 0.000 | 0.000 | 0.000 | 0.000 | 0.000 | 0.000 | 717 | 22 |
| 17.8 | 0.728 | 0.000 | 0.000 | 0.000 | 0.000 | 0.000 | 0.000 | 0.000 | 0.000 | 990 | 30.4 |
| 18.0 | 0.611 | 0.000 | 0.000 | 0.000 | 0.000 | 0.000 | 0.000 | 0.000 | 0.000 | 956 | 29.3 |
| 18.2 | 0.348 | 0.000 | 0.000 | 0.000 | 0.000 | 0.000 | 0.000 | 0.000 | 0.000 | 738 | 22.6 |
| 18.4 | 0.304 | 0.000 | 0.000 | 0.000 | 0.000 | 0.000 | 0.000 | 0.000 | 0.000 | 562 | 17.2 |
| 18.6 | 0.279 | 0.000 | 0.000 | 0.000 | 0.000 | 0.000 | 0.000 | 0.000 | 0.000 | 433 | 13.3 |
| 18.8 | 0.157 | 0.000 | 0.000 | 0.000 | 0.000 | 0.000 | 0.000 | 0.000 | 0.000 | 277 | 8.51 |
| 19.0 | 0.038 | 0.000 | 0.000 | 0.000 | 0.000 | 0.000 | 0.000 | 0.000 | 0.000 | 126 | 3.86 |
| 19.2 | 0.003 | 0.000 | 0.000 | 0.000 | 0.000 | 0.000 | 0.000 | 0.000 | 0.000 | 37.1 | 1.14 |
| 30.6 | 0.000 | 0.000 | 0.000 | 0.001 | 0.000 | 0.000 | 0.000 | 0.000 | 0.000 | 155 | 5.31 |
| 30.8 | 0.000 | 0.000 | 0.000 | 0.066 | 0.000 | 0.000 | 0.000 | 0.000 | 0.000 | 669 | 22.9 |
| 31.0 | 0.000 | 0.000 | 0.000 | 0.609 | 0.000 | 0.000 | 0.000 | 0.000 | 0.000 | 1670 | 57.3 |
| 31.2 | 0.000 | 0.000 | 0.000 | 1.388 | 0.001 | 0.000 | 0.000 | 0.000 | 0.000 | 2520 | 86.4 |
| 31.4 | 0.000 | 0.000 | 0.000 | 0.996 | 0.001 | 0.000 | 0.000 | 0.000 | 0.000 | 2660 | 91.4 |
| 31.6 | 0.000 | 0.000 | 0.000 | 0.710 | 0.000 | 0.000 | 0.000 | 0.000 | 0.000 | 2890 | 99 |
| 31.8 | 0.000 | 0.000 | 0.000 | 1.648 | 0.001 | 0.000 | 0.000 | 0.000 | 0.000 | 3760 | 129 |
| 32.0 | 0.000 | 0.000 | 0.000 | 1.925 | 0.001 | 0.000 | 0.000 | 0.000 | 0.000 | 4600 | 158 |
| 32.2 | 0.000 | 0.000 | 0.000 | 1.824 | 0.001 | 0.000 | 0.000 | 0.000 | 0.001 | 5210 | 179 |
| 32.4 | 0.000 | 0.000 | 0.000 | 2.427 | 0.001 | 0.000 | 0.000 | 0.001 | 0.001 | 5740 | 197 |
| 32.6 | 0.000 | 0.000 | 0.000 | 2.669 | 0.000 | 0.000 | 0.001 | 0.001 | 0.001 | 5370 | 184 |
| 32.8 | 0.000 | 0.000 | 0.000 | 1.395 | 0.000 | 0.000 | 0.001 | 0.001 | 0.001 | 3580 | 123 |
| 33.0 | 0.000 | 0.000 | 0.000 | 0.219 | 0.000 | 0.000 | 0.000 | 0.000 | 0.000 | 1530 | 52.5 |
| 33.2 | 0.000 | 0.000 | 0.000 | 0.009 | 0.000 | 0.000 | 0.000 | 0.000 | 0.000 | 396 | 13.6 |

The peaks at 1.5 keV are below. A peak's place in LAK is the energy that has the same share of the electrons above it.

| Phase | Binding energy (eV) | In LAK (eV) | Height (b/eV per atom) | Made of |
| --- | --- | --- | --- | --- |
| F1-1 | 4.2 ± 0.1 | 4.3 | 2720 | Pt d 89% |
| F1-1 | 17.9 ± 0.4 | 18.3 | 1010 | Sr p 100% |
| F1-1 | 32.4 ± 0.4 | 32.8 | 5740 | Nb p 100% |

## Nb3Pt, a competing phase

In r²SCAN, on a 7×7×7 mesh, the Fermi level is at 11.2846 eV. The settings and the last cycles are below, and then, as a sample of VASP's projections, those of the highest filled band at the first k-point. The atoms are 6 Nb, 2 Pt, in that order.

```
ENCUT = 500
ISMEAR = 0
SIGMA = 0.1
METAGGA = R2SCAN
LORBIT = 1
RWIGS = 1.45 1.36

       N       E                     dE             d eps       ncg     rms          rms(c)
DAV:   7    -0.263239580300E+03    0.88731E-04   -0.28751E-04  3384   0.952E-02    0.118E-01
DAV:   8    -0.263239587036E+03   -0.67361E-05   -0.53034E-05  2864   0.403E-02
   1 F= -.26323959E+03 E0= -.26321169E+03  d E =-.557949E-01

band    57 # energy   10.07220567 # occ.  2.00000000
ion      s     py     pz     px    dxy    dyz    dz2    dxz  x2-y2  fy3x2   fxyz   fyz2    fz3   fxz2   fzx2    fx3    tot
    1  0.000  0.000  0.045  0.000  0.000  0.000  0.000  0.007  0.000  0.000  0.000  0.000  0.001  0.000  0.000  0.000  0.054
    2  0.000  0.000  0.045  0.000  0.000  0.000  0.000  0.007  0.000  0.000  0.000  0.000  0.001  0.000  0.000  0.000  0.054
    3  0.041  0.000  0.000  0.000  0.000  0.000  0.057  0.000  0.000  0.000  0.000  0.000  0.000  0.000  0.000  0.000  0.097
    4  0.041  0.000  0.000  0.000  0.000  0.000  0.057  0.000  0.000  0.000  0.000  0.000  0.000  0.000  0.000  0.000  0.097
    5  0.000  0.000  0.045  0.000  0.000  0.007  0.000  0.000  0.000  0.000  0.000  0.000  0.001  0.000  0.000  0.000  0.054
    6  0.000  0.000  0.045  0.000  0.000  0.007  0.000  0.000  0.000  0.000  0.000  0.000  0.001  0.000  0.000  0.000  0.054
    7  0.000  0.000  0.040  0.000  0.000  0.000  0.000  0.000  0.000  0.000  0.000  0.000  0.001  0.000  0.000  0.000  0.042
    8  0.000  0.000  0.040  0.000  0.000  0.000  0.000  0.000  0.000  0.000  0.000  0.000  0.001  0.000  0.000  0.000  0.042
tot    0.081  0.000  0.262  0.000  0.000  0.015  0.113  0.015  0.000  0.000  0.000  0.000  0.007  0.000  0.000  0.000  0.492
```

In LAK, on a 7×7×7 mesh, the Fermi level is at 11.5636 eV. The settings and the last cycles are below, and then, as a sample of VASP's projections, those of the highest filled band at the first k-point. The atoms are 6 Nb, 2 Pt, in that order.

```
ENCUT = 500
ISMEAR = 0
SIGMA = 0.1
METAGGA = LAK
LORBIT = 1
RWIGS = 1.45 1.36

       N       E                     dE             d eps       ncg     rms          rms(c)
DAV:   8     0.188177212143E+03   -0.38717E-04   -0.10386E-04  3320   0.655E-02    0.804E-02
DAV:   9     0.188177217630E+03    0.54870E-05   -0.22876E-05  2216   0.295E-02
   1 F= 0.18817722E+03 E0= 0.18820553E+03  d E =-.566286E-01

band    57 # energy   10.21896198 # occ.  2.00000000
ion      s     py     pz     px    dxy    dyz    dz2    dxz  x2-y2  fy3x2   fxyz   fyz2    fz3   fxz2   fzx2    fx3    tot
    1  0.000  0.000  0.045  0.000  0.000  0.000  0.000  0.007  0.000  0.000  0.000  0.000  0.001  0.000  0.000  0.000  0.053
    2  0.000  0.000  0.045  0.000  0.000  0.000  0.000  0.007  0.000  0.000  0.000  0.000  0.001  0.000  0.000  0.000  0.053
    3  0.038  0.000  0.000  0.000  0.000  0.000  0.054  0.000  0.000  0.000  0.000  0.000  0.000  0.000  0.000  0.000  0.092
    4  0.038  0.000  0.000  0.000  0.000  0.000  0.054  0.000  0.000  0.000  0.000  0.000  0.000  0.000  0.000  0.000  0.092
    5  0.000  0.000  0.045  0.000  0.000  0.007  0.000  0.000  0.000  0.000  0.000  0.000  0.001  0.000  0.000  0.000  0.053
    6  0.000  0.000  0.045  0.000  0.000  0.007  0.000  0.000  0.000  0.000  0.000  0.000  0.001  0.000  0.000  0.000  0.053
    7  0.000  0.000  0.042  0.000  0.000  0.000  0.000  0.000  0.000  0.000  0.000  0.000  0.001  0.000  0.000  0.000  0.043
    8  0.000  0.000  0.042  0.000  0.000  0.000  0.000  0.000  0.000  0.000  0.000  0.000  0.001  0.000  0.000  0.000  0.043
tot    0.075  0.000  0.265  0.000  0.000  0.013  0.109  0.013  0.000  0.000  0.000  0.000  0.007  0.000  0.000  0.000  0.483
```
